# A search for the first reaction for F1-1: K5Mn5Se3Br9

Its self-consistent runs, the preliminary ones and those for corrections included. Energies and band edges depend on the cutoff and k-points, and different programs and functionals share no zero
| Program | Functional | Cutoff (eV) | Cell | Å³/atom | k-points | Energy (eV) | Pressure (GPa) | Largest force (eV/Å) |
| --- | --- | --- | --- | --- | --- | --- | --- | --- |
| VASP | r2scan+rvv10 (spin) | 500 | Mn2Se2 | 20.629 | 10 | −63.75210 |  | 0.0000 |
| VASP | r2scan+rvv10 (spin) | 600 | Mn2Se2 | 20.447 | 10 | −63.77496 | 0.106 | 0.0000 |
| VASP | r2scan+rvv10 (spin) | 600 | Mn2Se2 | 20.380 | 21 | −63.79123 | 0.049 | 0.0000 |
| VASP | r2scan+rvv10 (spin) | 500 | Mn2Se2 | 20.380 | 30 | −64.11604 |  | 0.0000 |
| VASP | r2scan+rvv10 (spin) | 500 | Mn2Se2 | 20.380 | 30 | −63.77420 |  | 0.0000 |
| VASP | r2scan+rvv10 (spin) | 500 | Mn4Se4 | 20.380 | 55 | −127.95831 |  | 0.1312 |
| VASP | r2scan+rvv10 (spin) | 500 | Mn2Se2 | 20.380 | 50 | −63.77417 |  | 0.0000 |
| VASP | r2scan+rvv10 (spin) | 500 | Mn4Se4 | 20.380 | 39 | −127.89811 |  | 0.0191 |
| VASP | r2scan+rvv10 (spin) | 500 | Mn4Se4 | 20.380 | 39 | −128.01638 |  | 0.0714 |
| VASP | r2scan+rvv10 (spin) | 600 | Mn2Se2 | 19.524 | 8 | −64.12180 | 0.080 | 0.0000 |
| VASP | r2scan+rvv10 (spin) | 600 | Mn2Se2 | 19.524 | 30 | −64.17398 | −0.031 | 0.0000 |
| VASP | r2scan+rvv10 (spin) | 500 | K4Mn4Br12 | 28.958 | 5 | −284.58153 |  | 0.0413 |
| VASP | r2scan+rvv10 (spin) | 600 | K4Mn4Br12 | 27.888 | 4 | −284.69093 | 0.003 | 0.0023 |
| VASP | r2scan+rvv10 (spin) | 500 | K4Mn4Br12 | 27.888 | 5 | −284.64374 |  | 0.0125 |
| VASP | r2scan+rvv10 (spin) | 500 | K4Mn4Br12 | 27.888 | 5 | −284.64651 |  | 0.0053 |
| VASP | r2scan+rvv10 (spin) | 500 | K4Mn4Br12 | 27.888 | 5 | −284.65031 |  | 0.0062 |
| VASP | r2scan+rvv10 (spin) | 600 | K4Mn4Br12 | 27.888 | 16 | −284.70297 | 0.014 | 0.0050 |
| VASP | r2scan+rvv10 (spin) | 500 | K8Mn2Br12 | 32.987 | 4 | −293.40347 |  | 0.0446 |
| VASP | r2scan+rvv10 (spin) | 600 | K8Mn2Br12 | 31.627 | 2 | −293.50668 | −0.000 | 0.0014 |
| VASP | r2scan+rvv10 (spin) | 500 | K8Mn2Br12 | 31.627 | 4 | −293.47887 |  | 0.0069 |
| VASP | r2scan+rvv10 (spin) | 500 | K8Mn2Br12 | 31.627 | 4 | −293.47726 |  | 0.0062 |
| VASP | r2scan+rvv10 (spin) | 600 | K8Mn2Br12 | 31.627 | 8 | −293.51978 | 0.015 | 0.0048 |
| VASP | r2scan+rvv10 (spin) | 500 | Mg4O8 | 9.434 | 8 | −85.56784 |  | 0.1088 |
| VASP | r2scan+rvv10 | 600 | Mg4O8 | 9.289 | 6 | −85.58660 | 0.085 | 0.0065 |
| VASP | r2scan+rvv10 | 600 | Mg4O8 | 9.289 | 22 | −85.58614 | 0.089 | 0.0067 |
| VASP | r2scan+rvv10 (spin) | 500 | Mg1O1 | 9.263 | 16 | −15.89598 |  | 0.0000 |
| VASP | r2scan+rvv10 | 600 | Mg1O1 | 9.173 | 16 | −15.89379 | 0.041 | 0.0000 |
| VASP | r2scan+rvv10 | 600 | Mg1O1 | 9.173 | 47 | −15.89402 | 0.042 | 0.0000 |
| VASP | r2scan+rvv10 (spin) | 500 | Mg12O12 | 9.341 | 7 | −189.66485 |  | 0.0317 |
| VASP | r2scan+rvv10 | 600 | Mg12O12 | 9.227 | 6 | −189.64492 | 0.024 | 0.0032 |
| VASP | r2scan+rvv10 | 600 | Mg12O12 | 9.227 | 14 | −189.64770 | 0.016 | 0.0028 |
| VASP | r2scan+rvv10 (spin) | 500 | Mg8O8 | 9.372 | 8 | −126.07959 |  | 0.0653 |
| VASP | r2scan+rvv10 | 600 | Mg8O8 | 9.251 | 8 | −126.07333 | 0.035 | 0.0068 |
| VASP | r2scan+rvv10 | 600 | Mg8O8 | 9.251 | 21 | −126.07379 | 0.041 | 0.0067 |
| VASP | r2scan+rvv10 (spin) | 500 | K4Mg4Br12 | 28.703 | 5 | −242.31473 |  | 0.0693 |
| VASP | r2scan+rvv10 | 600 | K4Mg4Br12 | 27.696 | 4 | −242.37333 | 0.078 | 0.0119 |
| VASP | r2scan+rvv10 | 600 | K4Mg4Br12 | 27.696 | 16 | −242.37863 | 0.089 | 0.0127 |
| VASP | r2scan+rvv10 (spin) | 500 | Mg31Mn1O32 | 9.314 | 4 | −518.10696 |  | 0.0639 |
| VASP | r2scan+rvv10 (spin) | 600 | Mg31Mn1O32 | 9.231 | 4 | −518.14610 | 0.092 | 0.0036 |
| VASP | r2scan+rvv10 (spin) | 600 | Mg31Mn1O32 | 9.231 | 6 | −518.14695 | 0.049 | 0.0028 |
| VASP | r2scan+rvv10 (spin) | 500 | K1Br1 | 36.099 | 8 | −25.18646 |  | 0.0000 |
| VASP | r2scan+rvv10 | 600 | K1Br1 | 34.927 | 8 | −25.19224 | 0.014 | 0.0000 |
| VASP | r2scan+rvv10 | 600 | K1Br1 | 34.927 | 20 | −25.19265 | 0.019 | 0.0000 |
| VASP | r2scan+rvv10 (spin) | 500 | K8Mg2Br12 | 32.755 | 4 | −272.25903 |  | 0.0183 |
| VASP | r2scan+rvv10 | 600 | K8Mg2Br12 | 31.604 | 2 | −272.31522 | 0.020 | 0.0048 |
| VASP | r2scan+rvv10 | 600 | K8Mg2Br12 | 31.604 | 8 | −272.32539 | 0.022 | 0.0045 |
